# A search for the first reaction for S2: Sr3V5F26

Its self-consistent runs, the preliminary ones and those for corrections included. Energies and band edges depend on the cutoff and k-points, and different programs and functionals share no zero
| Program | Functional | Cutoff (eV) | Cell | Å³/atom | k-points | Energy (eV) | Pressure (GPa) | Largest force (eV/Å) |
| --- | --- | --- | --- | --- | --- | --- | --- | --- |
| VASP | r2scan+rvv10 (spin) | 500 | V2F8 | 12.833 | 16 | −85.36349 |  | 0.4376 |
| VASP | r2scan+rvv10 (spin) | 600 | V2F8 | 11.940 | 10 | −85.44830 | 0.028 | 0.0085 |
| VASP | r2scan+rvv10 | 500 | V2F8 | 11.940 | 16 | −84.23731 |  | 0.2107 |
| VASP | r2scan+rvv10 (spin) | 500 | V2F8 | 11.940 | 16 | −85.43531 |  | 0.0118 |
| VASP | r2scan+rvv10 (spin) | 500 | V2F8 | 11.940 | 16 | −85.44695 |  | 0.0306 |
| VASP | r2scan+rvv10 (spin) | 500 | V4F16 | 11.940 | 8 | −170.87927 |  | 0.0228 |
| VASP | r2scan+rvv10 (spin) | 500 | V2F8 | 11.940 | 16 | −85.42981 |  | 0.0278 |
| VASP | r2scan+rvv10 (spin) | 500 | V4F16 | 11.940 | 8 | −170.90256 |  | 0.0377 |
| VASP | r2scan+rvv10 (spin) | 500 | V4F16 | 11.940 | 10 | −170.87144 |  | 0.0353 |
| VASP | r2scan+rvv10 (spin) | 500 | V2F8 | 11.940 | 16 | −85.43473 |  | 0.0121 |
| VASP | r2scan+rvv10 (spin) | 600 | V4F16 | 11.940 | 30 | −170.92324 | −0.016 | 0.0388 |
| VASP | r2scan+rvv10 (spin) | 500 | Sr1V1F6 | 12.629 | 12 | −81.25914 |  | 0.1935 |
| VASP | r2scan+rvv10 (spin) | 600 | Sr1V1F6 | 12.429 | 12 | −81.28409 | −0.035 | 0.0107 |
| VASP | r2scan+rvv10 (spin) | 600 | Sr1V1F6 | 12.429 | 60 | −81.28407 | 0.029 | 0.0108 |
| VASP | r2scan+rvv10 | 500 | Sr1V1F6 | 12.429 | 17 | −80.59653 |  | 0.1097 |
| VASP | r2scan+rvv10 (spin) | 500 | Sr1V1F6 | 12.429 | 17 | −81.26892 |  | 0.0099 |
| VASP | r2scan+rvv10 (spin) | 500 | Sr2V2F12 | 12.429 | 10 | −162.53605 |  | 0.0127 |
| VASP | r2scan+rvv10 (spin) | 500 | Sr2V2F12 | 12.429 | 24 | −162.54084 |  | 0.0145 |
| VASP | r2scan+rvv10 (spin) | 500 | Sr1V1F6 | 12.429 | 23 | −81.26947 |  | 0.0100 |
| VASP | r2scan+rvv10 (spin) | 600 | Sr1V1F6 | 12.429 | 38 | −81.28400 | 0.035 | 0.0108 |
| VASP | r2scan+rvv10 | 600 | F1H1 | 975.000 | 1 | −9.02222 | 0.001 | 0.0002 |
| VASP | r2scan+rvv10 (spin) | 500 | F2H2 | 8.729 | 34 | −19.13009 |  | 0.0816 |
| VASP | r2scan+rvv10 | 600 | F2H2 | 8.233 | 24 | −19.13858 | 0.003 | 0.0064 |
| VASP | r2scan+rvv10 | 600 | F2H2 | 8.233 | 111 | −19.13857 | −0.187 | 0.0071 |
| VASP | r2scan+rvv10 (spin) | 500 | H2F2 | 8.639 | 32 | −18.93168 |  | 0.0979 |
| VASP | r2scan+rvv10 | 600 | H2F2 | 8.306 | 26 | −18.95907 | −0.050 | 0.0143 |
| VASP | r2scan+rvv10 | 600 | H2F2 | 8.297 | 26 | −18.95912 | −0.019 | 0.0029 |
| VASP | r2scan+rvv10 | 600 | H2F2 | 8.297 | 117 | −18.95915 | −0.187 | 0.0029 |
| VASP | r2scan+rvv10 (spin) | 500 | H2F2 | 9.054 | 32 | −18.94244 |  | 0.0655 |
| VASP | r2scan+rvv10 | 600 | H2F2 | 8.271 | 26 | −18.95909 | 0.004 | 0.0004 |
| VASP | r2scan+rvv10 | 600 | H2F2 | 8.287 | 26 | −18.95884 | −0.005 | 0.0007 |
| VASP | r2scan+rvv10 | 600 | H2F2 | 8.287 | 117 | −18.95887 | −0.186 | 0.0006 |
| VASP | r2scan+rvv10 (spin) | 500 | F32H24Sr4 | 9.432 | 6 | −383.59220 |  | 0.2051 |
| VASP | r2scan+rvv10 | 600 | F32H24Sr4 | 9.514 | 6 | −383.63396 | −0.015 | 0.0239 |
| VASP | r2scan+rvv10 | 600 | F32H24Sr4 | 9.514 | 8 | −383.63462 | −0.097 | 0.0246 |
